# Optical properties: LiLaYGe3Se9Cl, polymorph S14

The nominal charges in LiLaYGe3Se9Cl are Li +1, La +3, Y +3, Ge +4, Se -2 and Cl -1.

Optical properties of LiLaYGe3Se9Cl in polymorph S14
Structure: S14 (P1), 64 atoms
Method: independent electrons in r²SCAN+rVV10, shifted by 0.51 eV to HSE06's gap
Left out: excitons, local fields (not in the ±; a field response has them), transitions that need a phonon, spin–orbit coupling in the spectrum, bands over 23 eV up
Not converged: absorption just above the edge, and so its onset and a film's efficiency
Not converged with the k-mesh: the permittivity and index
Not converged with the k-mesh: the birefringence


VASP, diagonal of the static dielectric tensor before the shift (principal values and birefringence use the whole tensor)
     E(ev)        X           Y           Z
    0.000000    6.277169    6.519049    6.493785

VASP, HSE06's levels at the band edges (eV)
 k-point     1 :       0.0000    0.0000    0.0000
  band No.  band energies     occupation
    255       0.5330      2.00000
    256       0.7134      2.00000
    257       1.9607      0.00000
    258       2.6816      0.00000

Direct transitions in r²SCAN+rVV10, with oscillator strengths f along x, y, z
lowest: 0.744 eV at Γ, (Se p 91%) → (Se p 40%, Ge s 30% and Se s 12%), f = 0.0000, 0.0008, 1.2847

First and highest prominent peaks of the mean ε₂ below 11 eV
2.02 eV: 1.66, Se p → Se p 34% and Se p → Ge s 26%
5.22 eV: 7.88, Se p → Se p 17% and Se p → La f 15%
6.38 eV: 7.88, Se p → Y d 16% and Se p → Se p 16%

Highest prominent peak of the loss function below 24 eV
17.4 eV: 2.11

Colour of daylight after 10 µm (CIELAB)
after the shift: L* 0, a* 0, b* 0
with no shift: L* 0, a* 0, b* 0

Values (± is the change between k-meshes, and at least the last digit)
Gap in r²SCAN+rVV10 (eV): 0.74
Gap in HSE06 (eV): 1.25 ± 0.01
Least direct gap after the shift (eV): 1.25 ± 0.01
Gap in HSE06 with r²SCAN's spin–orbit change (eV): 1.22 ± 0.01
Mean electronic permittivity after the shift: 5.87 ± 1.79
Most that the missing bands could add to it, by the sum rule: 0.16
Mean permittivity with no shift: 6.43
Mean index at 1550 nm: 2.457 ± 0.475
Birefringence at 1550 nm without local fields: 0.081 ± 0.667
Energy at which absorption first reaches 1 per µm (eV): 1.65 ± 0.39
Absorption 0.5 eV above the least direct gap (1/µm): 1.6 ± 20.2
Exciton's binding in the hydrogen model (meV): 79
Exciton's radius in the hydrogen model (Å): 15.5
Ideal solar efficiency of a 500 nm film (%): 21.0 ± 11.7
Solar limit of a perfect absorber with the same gap (%): 33.1 ± 0.1

Wall time and hardware
Rough PBE steps, only to start the orbitals (for the spectrum), in VASP at 600 eV, 64 atoms of S14 (P1), 4 k-points, 315 bands: 338 s on 60 CPU cores (AMD EPYC)
r²SCAN+rVV10, self-consistent (for the spectrum), in VASP at 600 eV, 64 atoms of S14 (P1), 4 k-points, 315 bands: 614 s on 60 CPU cores (AMD EPYC)
r²SCAN+rVV10, dielectric function at the held density (for the spectrum), in VASP at 600 eV, 64 atoms of S14 (P1), 1 k-point, 840 bands: 212 s on 60 CPU cores (AMD EPYC)
r²SCAN+rVV10, dielectric function at the held density (for the spectrum), in VASP at 600 eV, 64 atoms of S14 (P1), 4 k-points, 840 bands: 745 s on 60 CPU cores (AMD EPYC)
r²SCAN+rVV10, dipoles at single k-points at the held density (for the spectrum), in VASP at 600 eV, 64 atoms of S14 (P1), 3 k-points, 360 bands: 750 s on 60 CPU cores (AMD EPYC)
Rough PBE steps, only to start the orbitals (for HSE06's gap), in VASP at 500 eV, 64 atoms of S14 (P1), 4 k-points, 316 bands: 469 s on 16 CPU cores (AMD EPYC)
r²SCAN, self-consistent (for HSE06's gap), in VASP at 500 eV, 64 atoms of S14 (P1), 4 k-points, 316 bands: 638 s on 16 CPU cores (AMD EPYC)
r²SCAN, continued with the band edges' points (for HSE06's gap), in VASP at 500 eV, 64 atoms of S14 (P1), 4 k-points, 316 bands: 441 s on 16 CPU cores (AMD EPYC)
HSE06, self-consistent from converged r²SCAN orbitals (for HSE06's gap), in VASP at 500 eV, 64 atoms of S14 (P1), 4 k-points, 288 bands: 4632 s on 16 CPU cores (AMD EPYC)
Rough PBE steps, only to start the orbitals (for the error bar of HSE06's gap), in VASP at 500 eV, 64 atoms of S14 (P1), 1 k-point, 316 bands: 151 s on 16 CPU cores (AMD EPYC)
r²SCAN, self-consistent (for the error bar of HSE06's gap), in VASP at 500 eV, 64 atoms of S14 (P1), 1 k-point, 316 bands: 205 s on 16 CPU cores (AMD EPYC)
r²SCAN, continued with the band edges' points (for the error bar of HSE06's gap), in VASP at 500 eV, 64 atoms of S14 (P1), 2 k-points, 316 bands: 337 s on 16 CPU cores (AMD EPYC)
HSE06, self-consistent from converged r²SCAN orbitals (for the error bar of HSE06's gap), in VASP at 500 eV, 64 atoms of S14 (P1), 2 k-points, 288 bands: 1051 s on 16 CPU cores (AMD EPYC)
Rough PBE steps, only to start the orbitals (for the spin–orbit change), in VASP at 500 eV, 64 atoms of S14 (P1), 1 k-point, 316 bands: 145 s on 16 CPU cores (AMD EPYC)
r²SCAN, self-consistent (for the spin–orbit change), in VASP at 500 eV, 64 atoms of S14 (P1), 1 k-point, 316 bands: 187 s on 16 CPU cores (AMD EPYC)
r²SCAN, continued with the band edges' points (for the spin–orbit change), in VASP at 500 eV, 64 atoms of S14 (P1), 2 k-points, 316 bands: 346 s on 16 CPU cores (AMD EPYC)
Rough PBE steps, only to start the orbitals of spinors (for the spin–orbit change), in VASP at 500 eV, 64 atoms of S14 (P1), 1 k-point, 628 bands: 783 s on 16 CPU cores (AMD EPYC)
r²SCAN with spin–orbit coupling, self-consistent (for the spin–orbit change), in VASP at 500 eV, 64 atoms of S14 (P1), 1 k-point, 628 bands: 1168 s on 16 CPU cores (AMD EPYC)
r²SCAN with spin–orbit coupling, continued with the band edges' points (for the spin–orbit change), in VASP at 500 eV, 64 atoms of S14 (P1), 2 k-points, 628 bands: 1631 s on 16 CPU cores (AMD EPYC)

Further known sources of error: the limited number of empty bands.
